# Powder patterns and thermal motion: In2Ni3Si3, polymorph S9

DFT here is VASP in r²SCAN+rVV10.

The nominal charges in In2Ni3Si3 are In +3, Ni +2 and Si -4.

Conventional cell of polymorph S9 at 300 K, from DFT's static cell and the learned potential's expansion by zero-point and thermal motion together
| Space group | a (Å) | b | c | α (°) | β | γ |
| --- | --- | --- | --- | --- | --- | --- |
| Cm | 27.434 | 3.782 | 4.738 | 90.0 | 95.0 | 90.0 |

Its highest X-ray peaks from 2θ = 3.1° to 70°, simulated for a wavelength of 1.5406 Å and lines 0.12° wide, each given by the reflection that adds the most at its top, and how far the learned potential's own cell would shift that
| h k l | d (Å) | 2θ (°) | Peak's height (highest = 100) | Shift in 2θ (°) |
| --- | --- | --- | --- | --- |
| 1 1 1 | 2.917 | 30.62 | 100 | −0.09 |
| 3 1 1 | 2.763 | 32.37 | 58 | −0.13 |
| 10 0 0 | 2.733 | 32.74 | 60 | 0.24 |
| 11 1 0 | 2.076 | 43.57 | 68 | 0.22 |
| 5 1 −2 | 1.926 | 47.14 | 81 | 0.04 |
| 0 2 0 | 1.891 | 48.08 | 59 | 0.04 |

Mean square displacements in S9 at 300 K, in the learned potential (Å²)
| Si | Ni | In |
| --- | --- | --- |
| 0.0069 | 0.0076 | 0.0143 |

Limits and warnings
Texture, absorption, anomalous scattering and diffuse scattering are left out.
Neutrons are strongly absorbed by natural In, and that absorption is left out.
For In in S9 48% of the rms force isn't harmonic at 600 K, so that element's motion is rough from there.
No separate long-range electric term is added to the phonons, so the splitting of longitudinal from transverse optical modes is missing at Γ and rough near it.
